# The filling of voids for S3: TlPd2Cl5

Its self-consistent runs, the preliminary ones and those for corrections included. Energies and band edges depend on the cutoff and k-points, and different programs and functionals share no zero
| Program | Functional | Cutoff (eV) | Cell | Å³/atom | k-points | Energy (eV) | Pressure (GPa) | Largest force (eV/Å) |
| --- | --- | --- | --- | --- | --- | --- | --- | --- |
| VASP | r2scan+rvv10 (spin) | 500 | Tl2Pd4Cl10 | 23.811 | 10 | −260.16677 |  | 0.0187 |
| VASP | r2scan+rvv10 | 600 | Tl2Pd4Cl10 | 23.770 | 7 | −260.22434 | 0.010 | 0.0169 |
| VASP | r2scan+rvv10 (spin) | 500 | Tl2Pd4Cl10H1 | 23.263 | 10 | −262.82634 |  | 0.5023 |
| VASP | r2scan+rvv10 (spin) | 600 | Tl2Pd4Cl10H1 | 23.214 | 13 | −262.95096 | −0.004 | 0.0058 |
| VASP | r2scan+rvv10 (spin) | 500 | Tl2Pd4Cl10H1 | 22.689 | 10 | −262.93704 |  | 0.2813 |
| VASP | r2scan+rvv10 (spin) | 600 | Tl2Pd4Cl10H1 | 22.952 | 14 | −263.03541 | −0.038 | 0.0221 |
| VASP | r2scan+rvv10 (spin) | 500 | Tl2Pd4Cl10H1 | 22.952 | 10 | −262.98205 |  | 0.0321 |
| VASP | r2scan+rvv10 (spin) | 600 | Tl2Pd4Cl10H1 | 22.926 | 31 | −263.04028 | 0.006 | 0.0024 |
| VASP | r2scan+rvv10 | 500 | Tl2Pd4Cl10H1 | 22.926 | 23 | −262.91369 |  | 0.0612 |
| VASP | r2scan+rvv10 (spin) | 500 | Tl2Pd4Cl10H1 | 22.926 | 23 | −262.97824 |  | 0.0052 |
| VASP | r2scan+rvv10 (spin) | 500 | Tl2Pd4Cl10H1 | 22.926 | 23 | −262.98080 |  | 0.0155 |
| VASP | r2scan+rvv10 (spin) | 500 | Tl2Pd4Cl10H1 | 22.926 | 23 | −262.97823 |  | 0.0068 |
| VASP | r2scan+rvv10 (spin) | 500 | Tl2Pd4Cl10H1 | 22.926 | 23 | −262.98080 |  | 0.0156 |
| VASP | r2scan+rvv10 (spin) | 500 | Tl4Pd8Cl20H2 | 22.926 | 14 | −525.90308 |  | 0.0385 |
| VASP | r2scan+rvv10 (spin) | 500 | Tl2Pd4Cl10H1 | 22.926 | 26 | −262.97874 |  | 0.0066 |
| VASP | r2scan+rvv10 (spin) | 600 | Tl2Pd4Cl10H1 | 22.905 | 74 | −263.04096 | 0.004 | 0.0090 |
| VASP | r2scan+rvv10 (spin) | 600 | Tl2Pd4Cl10H1 | 22.903 | 74 | −263.04594 | 0.006 | 0.0025 |
| VASP | r2scan+rvv10 (spin) | 500 | H2Cl2 | 20.032 | 18 | −20.77009 |  | 0.0315 |
| VASP | r2scan+rvv10 | 600 | H2Cl2 | 17.994 | 12 | −20.79738 | 0.004 | 0.0020 |
| VASP | r2scan+rvv10 | 600 | H2Cl2 | 17.994 | 62 | −20.79758 | 0.026 | 0.0016 |
| VASP | r2scan+rvv10 (spin) | 500 | Pd2Cl4 | 23.257 | 14 | −69.23004 |  | 0.0046 |
| VASP | r2scan+rvv10 | 600 | Pd2Cl4 | 21.706 | 14 | −69.29580 | −0.017 | 0.0032 |
| VASP | r2scan+rvv10 | 600 | Pd2Cl4 | 21.706 | 64 | −69.29589 | 0.092 | 0.0048 |
| VASP | r2scan+rvv10 | 600 | Pd2Cl4 | 21.706 | 52 | −69.29586 | 0.091 | 0.0048 |
| VASP | r2scan+rvv10 (spin) | 500 | Pd3H2 | 10.474 | 26 | −70.45431 |  | 0.1232 |
| VASP | r2scan+rvv10 | 600 | Pd3H2 | 10.319 | 31 | −70.49949 | 0.090 | 0.0082 |
| VASP | r2scan+rvv10 (spin) | 500 | Pd3H2 | 10.319 | 93 | −70.48239 |  | 0.0448 |
| VASP | r2scan+rvv10 | 500 | Pd3H2 | 10.319 | 93 | −70.48239 |  | 0.0466 |
| VASP | r2scan+rvv10 | 600 | Pd3H2 | 10.319 | 159 | −70.53196 | −0.304 | 0.0480 |
| VASP | r2scan+rvv10 (spin) | 500 | Tl1Pd1Cl3 | 23.754 | 8 | −95.52814 |  | 0.0000 |
| VASP | r2scan+rvv10 | 600 | Tl1Pd1Cl3 | 23.282 | 8 | −95.55498 | 0.111 | 0.0000 |
| VASP | r2scan+rvv10 (spin) | 500 | Tl1Pd1Cl3 | 23.282 | 10 | −95.50391 |  | 0.0000 |
| VASP | r2scan+rvv10 | 500 | Tl1Pd1Cl3 | 23.282 | 10 | −95.50262 |  | 0.0000 |
| VASP | r2scan+rvv10 | 600 | Tl1Pd1Cl3 | 23.282 | 28 | −95.51882 | 0.284 | 0.0000 |
| VASP | r2scan+rvv10 (spin) | 600 | Tl2Pd4Cl10H1 | 22.903 | 74 | −263.04581 | −0.038 | 0.0212 |
